# HSE06 under pressure for F1-1: Ba12Zr2Ti2Si3Ge3Pb2O36

Its self-consistent runs, the preliminary ones and those for corrections included. Energies and band edges depend on the cutoff and k-points, and different programs and functionals share no zero. A gap that is reported also takes in k-points off these meshes
| Program | Functional | Cutoff (eV) | Cell | Å³/atom | k-points | Energy (eV) | Band edges on its mesh (eV) | Pressure (GPa) | Largest force (eV/Å) |
| --- | --- | --- | --- | --- | --- | --- | --- | --- | --- |
| Our DFT code | r2scan+rvv10 | 500 | Ba12Pb2Zr2Ti2Ge3Si3O36 | 14.393 | 36 | −144137.15410 | 8.4173 11.1231 | −0.236 | 0.0006 |
| Our DFT code | r2scan+rvv10 | 500 | Ba12Pb2Zr2Ti2Ge3Si3O36 | 14.538 | 36 | −144137.08392 | 8.2948 10.9186 | −1.252 | 0.0010 |
| Our DFT code | r2scan+rvv10 | 500 | Ba12Pb2Zr2Ti2Ge3Si3O36 | 14.538 | 36 | −144137.09800 | 8.2840 10.9063 | −1.095 | 0.0021 |
| Our DFT code | r2scan+rvv10 | 500 | Ba12Pb2Zr2Ti2Ge3Si3O36 | 14.538 | 36 | −144137.09831 | 8.2671 10.9116 | −1.066 | 0.0009 |
| Our DFT code | r2scan+rvv10 | 500 | Ba12Pb2Zr2Ti2Ge3Si3O36 | 14.393 | 36 | −144137.13436 | 8.4276 11.1261 | −0.207 | 0.0014 |
| Our DFT code | r2scan+rvv10 | 500 | Ba12Pb2Zr2Ti2Ge3Si3O36 | 14.393 | 36 | −144137.12136 | 8.4211 11.1200 | −0.240 | 0.0018 |
| Our DFT code | r2scan+rvv10 | 500 | Ba12Pb2Zr2Ti2Ge3Si3O36 | 14.393 | 36 | −144137.12931 | 8.4349 11.1409 | −0.174 | 0.0011 |
| Our DFT code | r2scan+rvv10 | 500 | Ba12Pb2Zr2Ti2Ge3Si3O36 | 14.108 | 36 | −144137.07995 | 8.6972 11.5468 | 1.632 | 0.0023 |
| Our DFT code | r2scan+rvv10 | 500 | Ba12Pb2Zr2Ti2Ge3Si3O36 | 14.684 | 36 | −144137.03247 | 8.1451 10.7061 | −1.992 | 0.0009 |
| Our DFT code | hse06 | 500 | Ba12Pb2Zr2Ti2Ge3Si3O36 | 14.393 | 6 | −143928.90958 | 7.6655 11.4039 |  |  |
| Our DFT code | r2scan+rvv10 | 500 | Ba12Pb2Zr2Ti2Ge3Si3O36 | 14.108 | 10 | −144137.07980 | 8.7010 11.5469 |  |  |
| Our DFT code | r2scan+rvv10 | 500 | Ba12Pb2Zr2Ti2Ge3Si3O36 | 14.393 | 10 | −144137.15390 | 8.4190 11.1231 |  |  |
| Our DFT code | r2scan+rvv10 | 500 | Ba12Pb2Zr2Ti2Ge3Si3O36 | 14.684 | 10 | −144137.03234 | 8.1436 10.7061 |  |  |
| Our DFT code | hse06 | 500 | Ba12Pb2Zr2Ti2Ge3Si3O36 | 14.108 | 6 | −143928.71798 | 7.9427 11.8463 |  |  |
| Our DFT code | hse06 | 500 | Ba12Pb2Zr2Ti2Ge3Si3O36 | 14.393 | 6 | −143928.93236 | 7.6659 11.4153 |  |  |
| Our DFT code | hse06 | 500 | Ba12Pb2Zr2Ti2Ge3Si3O36 | 14.684 | 6 | −143928.95268 | 7.3944 10.9907 |  |  |
